# A comparison of methods: Yb8Sm4Eu15

Yb8Sm4Eu15 is treated as an alloy, with no charges.

VASP's OUTCAR for polymorph F3, relaxed in r2SCAN+D3(BJ)
  FREE ENERGIE OF THE ION-ELECTRON SYSTEM (eV)
  ---------------------------------------------------
  free  energy   TOTEN  =     -2001.75547466 eV
  energy  without entropy=    -2001.44617723  energy(sigma->0) =    -2001.60082594
 Edisp (eV)   -8.25607
  in kB      -4.97813    -4.97281    -6.16620    -0.75083    -2.92260    -0.89419
  external pressure =       -5.37 kB  Pullay stress =        0.00 kB
 VOLUME and BASIS-vectors are now :
 -----------------------------------------------------------------------------
  energy-cutoff  :      600.00
  volume of cell :     1970.88
      direct lattice vectors                 reciprocal lattice vectors
    11.317999091 -0.346185956  0.363748711     0.087963380 -0.019679263 -0.006548847
     2.788130743 12.867920454 -1.218197603     0.002644579  0.076216694 -0.009749008
     1.361850154  1.656008320 13.315918345    -0.002160943  0.007510207  0.074385100
  length of vectors
    11.329133297 13.222747644 13.487426766     0.090375422  0.076883167  0.074794492

VASP's OUTCAR for polymorph F3, relaxed in r2SCAN+D4
  FREE ENERGIE OF THE ION-ELECTRON SYSTEM (eV)
  ---------------------------------------------------
  free  energy   TOTEN  =     -1996.04247878 eV
  energy  without entropy=    -1995.72417123  energy(sigma->0) =    -1995.88332500
  Edisp (eV):   -3.22090
  in kB     -15.24819    -8.50285   -10.28652     0.17598     0.35994     0.53328
  external pressure =      -11.35 kB  Pullay stress =        0.00 kB
 VOLUME and BASIS-vectors are now :
 -----------------------------------------------------------------------------
  energy-cutoff  :      600.00
  volume of cell :     2083.28
      direct lattice vectors                 reciprocal lattice vectors
    12.534950235  0.000000000 -0.000000000     0.079776942 -0.023242005 -0.000951688
     3.584031522 12.301996971  0.000000000    -0.000000000  0.081287616 -0.019846065
     1.122104334  3.298377335 13.509843065     0.000000000 -0.000000000  0.074020105
  length of vectors
    12.534950235 12.813446509 13.951855462     0.083099079  0.083675222  0.074020105

VASP's OUTCAR for polymorph F3, in r2SCAN+rVV10, unrelaxed in DFT
  FREE ENERGIE OF THE ION-ELECTRON SYSTEM (eV)
  ---------------------------------------------------
  free  energy   TOTEN  =     -1956.21354595 eV
  energy  without entropy=    -1955.84795902  energy(sigma->0) =    -1956.03075249
  in kB     -26.03025   -19.18110   -20.05514    -0.15340    -0.18259     0.37860
  external pressure =      -21.76 kB  Pullay stress =        0.00 kB
 VOLUME and BASIS-vectors are now :
 -----------------------------------------------------------------------------
  energy-cutoff  :      600.00
  volume of cell :     2197.51
      direct lattice vectors                 reciprocal lattice vectors
    12.801940000 -0.000000000 -0.000000000     0.078113161 -0.022731678 -0.000187736
     3.630650000 12.476050000 -0.000000000     0.000000000  0.080153574 -0.020299077
     1.047070000  3.484430000 13.758730000     0.000000000  0.000000000  0.072681127
  length of vectors
    12.801940000 12.993592383 14.231663965     0.081353736  0.082684025  0.072681127

VASP's OUTCAR for Sm, relaxed in r2SCAN+D3(BJ)
  FREE ENERGIE OF THE ION-ELECTRON SYSTEM (eV)
  ---------------------------------------------------
  free  energy   TOTEN  =       -59.77558391 eV
  energy  without entropy=      -59.75690587  energy(sigma->0) =      -59.76624489
 Edisp (eV)   -0.35743
  in kB       0.42811     0.42811    -6.99245     0.00000    -0.00000     0.00000
  external pressure =       -2.05 kB  Pullay stress =        0.00 kB
 VOLUME and BASIS-vectors are now :
 -----------------------------------------------------------------------------
  energy-cutoff  :      600.00
  volume of cell :       67.58
      direct lattice vectors                 reciprocal lattice vectors
     3.659381193 -0.000000000  0.000000000     0.273270246  0.157772650 -0.000000000
    -1.829690597  3.169117075  0.000000000     0.000000000  0.315545301 -0.000000000
     0.000000000  0.000000000  5.827090113    -0.000000000 -0.000000000  0.171612242
  length of vectors
     3.659381193  3.659381193  5.827090113     0.315545301  0.315545301  0.171612242

VASP's OUTCAR for Sm, relaxed in r2SCAN+D4
  FREE ENERGIE OF THE ION-ELECTRON SYSTEM (eV)
  ---------------------------------------------------
  free  energy   TOTEN  =       -59.56728684 eV
  energy  without entropy=      -59.54833329  energy(sigma->0) =      -59.55781006
  Edisp (eV):   -0.14598
  in kB       0.59334     0.59334    -6.49004    -0.00000    -0.00000     0.00000
  external pressure =       -1.77 kB  Pullay stress =        0.00 kB
 VOLUME and BASIS-vectors are now :
 -----------------------------------------------------------------------------
  energy-cutoff  :      600.00
  volume of cell :       68.59
      direct lattice vectors                 reciprocal lattice vectors
     3.681290761 -0.000000000  0.000000000     0.271643851  0.156833651  0.000000000
    -1.840645381  3.188091318  0.000000000     0.000000000  0.313667301  0.000000000
     0.000000000  0.000000000  5.844507978     0.000000000  0.000000000  0.171100802
  length of vectors
     3.681290761  3.681290761  5.844507978     0.313667301  0.313667301  0.171100802

VASP's OUTCAR for Eu, relaxed in r2SCAN+D3(BJ)
  FREE ENERGIE OF THE ION-ELECTRON SYSTEM (eV)
  ---------------------------------------------------
  free  energy   TOTEN  =       -79.50628927 eV
  energy  without entropy=      -79.48724177  energy(sigma->0) =      -79.49676552
 Edisp (eV)   -0.27726
  in kB      -5.30210    -5.30210    -3.20010     0.00000    -0.00000     0.00000
  external pressure =       -4.60 kB  Pullay stress =        0.00 kB
 VOLUME and BASIS-vectors are now :
 -----------------------------------------------------------------------------
  energy-cutoff  :      600.00
  volume of cell :       81.26
      direct lattice vectors                 reciprocal lattice vectors
     3.910891392  0.000000000  0.000000000     0.255696183  0.147626260  0.000000000
    -1.955445696  3.386931297  0.000000000     0.000000000  0.295252520  0.000000000
     0.000000000  0.000000000  6.134521249     0.000000000  0.000000000  0.163011906
  length of vectors
     3.910891392  3.910891392  6.134521249     0.295252520  0.295252520  0.163011906

VASP's OUTCAR for Eu, relaxed in r2SCAN+D4
  FREE ENERGIE OF THE ION-ELECTRON SYSTEM (eV)
  ---------------------------------------------------
  free  energy   TOTEN  =       -79.34812212 eV
  energy  without entropy=      -79.32919475  energy(sigma->0) =      -79.33865843
  Edisp (eV):   -0.11339
  in kB      -7.55686    -7.55686    -5.59282    -0.00000    -0.00000     0.00000
  external pressure =       -6.90 kB  Pullay stress =        0.00 kB
 VOLUME and BASIS-vectors are now :
 -----------------------------------------------------------------------------
  energy-cutoff  :      600.00
  volume of cell :       83.20
      direct lattice vectors                 reciprocal lattice vectors
     3.940088053  0.000000000  0.000000000     0.253801435  0.146532327  0.000000000
    -1.970044026  3.412216347  0.000000000     0.000000000  0.293064653  0.000000000
     0.000000000  0.000000000  6.188637312     0.000000000  0.000000000  0.161586461
  length of vectors
     3.940088053  3.940088053  6.188637312     0.293064653  0.293064653  0.161586461

VASP's OUTCAR for Eu, relaxed in r2SCAN+rVV10
  FREE ENERGIE OF THE ION-ELECTRON SYSTEM (eV)
  ---------------------------------------------------
  free  energy   TOTEN  =       -77.89091265 eV
  energy  without entropy=      -77.87169462  energy(sigma->0) =      -77.88130363
  in kB      -8.40795    -8.40795    -6.46285     0.00000     0.00000     0.00000
  external pressure =       -7.76 kB  Pullay stress =        0.00 kB
 VOLUME and BASIS-vectors are now :
 -----------------------------------------------------------------------------
  energy-cutoff  :      600.00
  volume of cell :       81.91
      direct lattice vectors                 reciprocal lattice vectors
     3.919890048 -0.000000000  0.000000000     0.255109196  0.147287363 -0.000000000
    -1.959945024  3.394724362  0.000000000     0.000000000  0.294574726 -0.000000000
     0.000000000  0.000000000  6.155634717    -0.000000000 -0.000000000  0.162452784
  length of vectors
     3.919890048  3.919890048  6.155634717     0.294574726  0.294574726  0.162452784

VASP's OUTCAR for Yb, relaxed in r2SCAN+D3(BJ)
  FREE ENERGIE OF THE ION-ELECTRON SYSTEM (eV)
  ---------------------------------------------------
  free  energy   TOTEN  =       -71.37624895 eV
  energy  without entropy=      -71.36377551  energy(sigma->0) =      -71.37001223
 Edisp (eV)   -0.31440
  in kB     -11.11293   -11.11293   -10.80362     0.00000     0.00000     0.00000
  external pressure =      -11.01 kB  Pullay stress =        0.00 kB
 VOLUME and BASIS-vectors are now :
 -----------------------------------------------------------------------------
  energy-cutoff  :      600.00
  volume of cell :       66.95
      direct lattice vectors                 reciprocal lattice vectors
     3.606067998 -0.000000000  0.000000000     0.277310356  0.160105209 -0.000000000
    -1.803033999  3.122946494  0.000000000     0.000000000  0.320210417 -0.000000000
     0.000000000  0.000000000  5.944585250    -0.000000000 -0.000000000  0.168220314
  length of vectors
     3.606067998  3.606067998  5.944585250     0.320210417  0.320210417  0.168220314

VASP's OUTCAR for Yb, relaxed in r2SCAN+D4
  FREE ENERGIE OF THE ION-ELECTRON SYSTEM (eV)
  ---------------------------------------------------
  free  energy   TOTEN  =       -71.18766657 eV
  energy  without entropy=      -71.17487146  energy(sigma->0) =      -71.18126901
  Edisp (eV):   -0.12237
  in kB      -0.96420    -0.96420    -7.86958    -0.00000     0.00000     0.00000
  external pressure =       -3.27 kB  Pullay stress =        0.00 kB
 VOLUME and BASIS-vectors are now :
 -----------------------------------------------------------------------------
  energy-cutoff  :      600.00
  volume of cell :       68.71
      direct lattice vectors                 reciprocal lattice vectors
     3.619771154 -0.000000000  0.000000000     0.276260558  0.159499108  0.000000000
    -1.809885577  3.134813775  0.000000000     0.000000000  0.318998215  0.000000000
     0.000000000  0.000000000  6.054825896     0.000000000  0.000000000  0.165157515
  length of vectors
     3.619771154  3.619771154  6.054825896     0.318998215  0.318998215  0.165157515

VASP's OUTCAR for Yb, relaxed in r2SCAN+rVV10
  FREE ENERGIE OF THE ION-ELECTRON SYSTEM (eV)
  ---------------------------------------------------
  free  energy   TOTEN  =       -69.36934780 eV
  energy  without entropy=      -69.35653584  energy(sigma->0) =      -69.36294182
  in kB      -3.96168    -3.96168    -9.26828     0.00000    -0.00000    -0.00000
  external pressure =       -5.73 kB  Pullay stress =        0.00 kB
 VOLUME and BASIS-vectors are now :
 -----------------------------------------------------------------------------
  energy-cutoff  :      600.00
  volume of cell :       66.73
      direct lattice vectors                 reciprocal lattice vectors
     3.589065573 -0.000000000  0.000000000     0.278624054  0.160863673 -0.000000000
    -1.794532786  3.108221962  0.000000000     0.000000000  0.321727345 -0.000000000
     0.000000000  0.000000000  5.981750472    -0.000000000 -0.000000000  0.167175145
  length of vectors
     3.589065573  3.589065573  5.981750472     0.321727345  0.321727345  0.167175145
